# A search for the voltage window for F1-3: KTl2Zn12Ag6Au3F36

Its self-consistent runs, the preliminary ones and those for corrections included. Energies and band edges depend on the cutoff and k-points, and different programs and functionals share no zero
| Program | Functional | Cutoff (eV) | Cell | Å³/atom | k-points | Energy (eV) | Pressure (GPa) | Largest force (eV/Å) |
| --- | --- | --- | --- | --- | --- | --- | --- | --- |
| VASP | r2scan+rvv10 (spin) | 500 | Ag1Au7 | 17.760 | 8 | −364.59059 |  | 0.0000 |
| VASP | r2scan+rvv10 | 600 | Ag1Au7 | 17.318 | 8 | −364.68703 | −0.033 | 0.0000 |
| VASP | r2scan+rvv10 (spin) | 500 | Ag1Au7 | 17.318 | 16 | −364.86105 |  | 0.0000 |
| VASP | r2scan+rvv10 | 500 | Ag1Au7 | 17.318 | 16 | −364.86104 |  | 0.0000 |
| VASP | r2scan+rvv10 | 600 | Ag1Au7 | 17.318 | 20 | −364.96499 | −0.861 | 0.0000 |
| VASP | r2scan+rvv10 (spin) | 500 | Zn2F4 | 11.515 | 15 | −43.90478 |  | 0.0088 |
| VASP | r2scan+rvv10 | 600 | Zn2F4 | 11.451 | 12 | −43.88317 | −0.113 | 0.0015 |
| VASP | r2scan+rvv10 | 600 | Zn2F4 | 11.451 | 42 | −43.88317 | −0.083 | 0.0017 |
| VASP | r2scan+rvv10 (spin) | 500 | Tl4Ag8F20 | 13.678 | 8 | −469.06213 |  | 0.0756 |
| VASP | r2scan+rvv10 | 600 | Tl4Ag8F20 | 13.408 | 8 | −469.18582 | −0.019 | 0.0044 |
| VASP | r2scan+rvv10 | 600 | Tl4Ag8F20 | 13.408 | 22 | −469.18311 | −0.039 | 0.0040 |
| VASP | r2scan+rvv10 | 600 | Tl4Ag8F20 | 13.408 | 16 | −469.18310 | −0.041 | 0.0040 |
| VASP | r2scan+rvv10 (spin) | 500 | Zn2Ag2F6 | 12.443 | 10 | −91.80121 |  | 0.0285 |
| VASP | r2scan+rvv10 | 600 | Zn2Ag2F6 | 12.251 | 6 | −91.81609 | −0.014 | 0.0110 |
| VASP | r2scan+rvv10 | 600 | Zn2Ag2F6 | 12.251 | 28 | −91.81683 | −0.016 | 0.0111 |
| VASP | r2scan+rvv10 (spin) | 500 | K1Zn1F3 | 13.207 | 10 | −39.43371 |  | 0.0000 |
| VASP | r2scan+rvv10 | 600 | K1Zn1F3 | 13.108 | 8 | −39.42547 | −0.063 | 0.0000 |
| VASP | r2scan+rvv10 | 600 | K1Zn1F3 | 13.108 | 28 | −39.42582 | −0.052 | 0.0000 |
| VASP | r2scan+rvv10 (spin) | 500 | Zn1Tl1F3 | 13.950 | 10 | −81.40944 |  | 0.0000 |
| VASP | r2scan+rvv10 | 600 | Zn1Tl1F3 | 13.804 | 8 | −81.40357 | −0.002 | 0.0000 |
| VASP | r2scan+rvv10 | 600 | Zn1Tl1F3 | 13.804 | 20 | −81.40220 | 0.023 | 0.0000 |
| VASP | r2scan+rvv10 (spin) | 500 | Ag1Au3 | 17.686 | 10 | −167.12751 |  | 0.0000 |
| VASP | r2scan+rvv10 | 600 | Ag1Au3 | 17.173 | 10 | −167.26592 | −0.049 | 0.0000 |
| VASP | r2scan+rvv10 (spin) | 500 | Ag1Au3 | 17.173 | 28 | −167.25252 |  | 0.0000 |
| VASP | r2scan+rvv10 | 500 | Ag1Au3 | 17.173 | 28 | −167.25252 |  | 0.0000 |
| VASP | r2scan+rvv10 | 600 | Ag1Au3 | 17.173 | 70 | −167.28476 | −0.105 | 0.0000 |
| VASP | r2scan+rvv10 (spin) | 500 | Tl16F40 | 13.652 | 6 | −1069.70935 |  | 0.1961 |
| VASP | r2scan+rvv10 | 600 | Tl16F40 | 13.456 | 4 | −1069.61432 | 0.059 | 0.0269 |
| VASP | r2scan+rvv10 | 600 | Tl16F40 | 13.456 | 8 | −1069.61468 | 0.005 | 0.0254 |
| VASP | r2scan+rvv10 (spin) | 500 | Ag4F8Zn2 | 13.250 | 12 | −139.53695 |  | 0.0742 |
| VASP | r2scan+rvv10 | 600 | Ag4F8Zn2 | 12.799 | 8 | −139.63071 | 0.061 | 0.0038 |
| VASP | r2scan+rvv10 | 600 | Ag4F8Zn2 | 12.799 | 30 | −139.63260 | 0.103 | 0.0028 |
| VASP | r2scan+rvv10 (spin) | 500 | K2Zn2F6 | 13.217 | 13 | −78.87913 |  | 0.0115 |
| VASP | r2scan+rvv10 | 600 | K2Zn2F6 | 13.086 | 8 | −78.85438 | 0.080 | 0.0015 |
| VASP | r2scan+rvv10 | 600 | K2Zn2F6 | 13.086 | 33 | −78.85470 | 0.071 | 0.0014 |
| VASP | r2scan+rvv10 (spin) | 500 | Tl4F12 | 12.491 | 10 | −276.95736 |  | 0.0693 |
| VASP | r2scan+rvv10 | 600 | Tl4F12 | 12.252 | 9 | −276.91951 | 0.109 | 0.0141 |
| VASP | r2scan+rvv10 | 600 | Tl4F12 | 12.252 | 30 | −276.92659 | 0.186 | 0.0172 |
